# A search for the first reaction for YPo: Y2Ta2Po

Its self-consistent runs, the preliminary ones and those for corrections included. Energies and band edges depend on the cutoff and k-points, and different programs and functionals share no zero. More runs aren't shown, and the results use them
| Program | Functional | Cutoff (eV) | Cell | Å³/atom | k-points | Energy (eV) | Pressure (GPa) | Largest force (eV/Å) |
| --- | --- | --- | --- | --- | --- | --- | --- | --- |
| VASP | r2scan+rvv10 (spin) | 500 | Y1Po1 | 31.920 | 15 | −81.31614 |  | 0.0000 |
| VASP | r2scan+rvv10 (spin) | 600 | Y1Po1 | 31.515 | 32 | −81.32834 | −0.036 | 0.0000 |
| VASP | r2scan+rvv10 | 500 | Y1Po1 | 31.515 | 60 | −81.19250 |  | 0.0000 |
| VASP | r2scan+rvv10 (spin) | 500 | Y1Po1 | 31.515 | 60 | −81.32083 |  | 0.0000 |
| VASP | r2scan+rvv10 (spin) | 500 | Y2Po2 | 31.515 | 93 | −162.55985 |  | 0.0102 |
| VASP | r2scan+rvv10 (spin) | 500 | Y1Po1 | 31.515 | 84 | −81.32108 |  | 0.0000 |
| VASP | r2scan+rvv10 (spin) | 500 | Y2Po2 | 31.515 | 36 | −162.58712 |  | 0.0000 |
| VASP | r2scan+rvv10 (spin) | 500 | Y1Po1 | 31.515 | 72 | −81.32111 |  | 0.0000 |
| VASP | r2scan+rvv10 (spin) | 500 | Y2Po2 | 31.515 | 90 | −162.57558 |  | 0.0152 |
| VASP | r2scan+rvv10 (spin) | 500 | Y1Po1 | 31.515 | 70 | −81.32115 |  | 0.0000 |
| VASP | r2scan+rvv10 (spin) | 600 | Y1Po1 | 31.515 | 147 | −81.32698 | −0.024 | 0.0000 |
| VASP | r2scan+rvv10 (spin) | 500 | Y2Po2 | 32.534 | 8 | −162.46874 |  | 0.0000 |
| VASP | r2scan+rvv10 (spin) | 600 | Y2Po2 | 32.001 | 10 | −162.51564 | 0.024 | 0.0000 |
| VASP | r2scan+rvv10 (spin) | 600 | Y2Po2 | 32.002 | 10 | −162.51564 | 0.013 | 0.0000 |
| VASP | r2scan+rvv10 | 600 | Y2Po2 | 32.001 | 27 | −162.51015 | −0.054 | 0.0000 |
| VASP | r2scan+rvv10 (spin) | 500 | Y2Po2 | 32.001 | 24 | −162.47821 |  | 0.0000 |
| VASP | r2scan+rvv10 | 500 | Y2Po2 | 32.001 | 24 | −162.47821 |  | 0.0000 |
| VASP | r2scan+rvv10 | 600 | Y2Po2 | 32.001 | 95 | −162.49906 | 0.035 | 0.0000 |
| VASP | r2scan+rvv10 | 600 | Y2Po2 | 31.601 | 95 | −162.52432 | 0.006 | 0.0000 |
| VASP | r2scan+rvv10 (spin) | 500 | Y4Po4 | 32.049 | 8 | −324.89146 |  | 0.0075 |
| VASP | r2scan+rvv10 (spin) | 500 | Y1Po1 | 31.825 | 8 | −81.17286 |  | 0.0000 |
